# Isotope shifts of the vibrations: NaZn2AsSe, polymorph S233

The nominal charges in NaZn2AsSe are Na +1, Zn +2, As -3 and Se -2.

Settings, polymorph S233 of NaZn2AsSe
Our DFT code, 500 eV, 0 K, no spin or spin–orbit coupling; structure and forces: r²SCAN+rVV10
not calculated: anharmonicity, mixtures of isotopes

Largest harmonic isotope shift of an unmixed mode for each substitution, polymorph S233 of NaZn2AsSe
isotope  cm⁻¹   symmetry  element's share  shift (cm⁻¹)
⁶⁸Zn     282.3  E1        52%              -2.78
⁸²Se     146.7  A1        64%              -1.71
